# Thermal expansion and heat capacity: NaTi3Al3Br4Cl18, polymorph F2

The nominal charges in NaTi3Al3Br4Cl18 are Na +1, Ti +4, Al +3, Br -1 and Cl -1.

The phonons here are calculated in the learned interatomic potential that was used for the structure search.

Polymorph F2 is an ensemble of orderings. The values are for ordering F2-411 (P1, 58 atoms), ordering F2-799 (P1, 58 atoms), ordering F2-251 (P1, 58 atoms) and ordering F2-568 (P1, 58 atoms), which stand for 26%, 23%, 22% and 18% of its weight at 300 K, each for itself and for any uncalculated orderings that are assigned to it. Its values are their averages with those weights, scaled to add up to one, at every temperature, and a spread is their weighted standard deviation. Each is a periodic ordering, so disorder within a crystal isn't included.

## Ordering F2-411

The ordering (P1, 58 atoms) was taken from DFT and relaxed again in the learned potential, since phonons need a structure at rest in the forces that are used. Its volume went from 29.890 to 29.854 Å³ per atom, a change of −0.1%, and the furthest that an atom moved within the cell was 0.097 Å. The conventional cell is then a = 6.472, b = 16.577 and c = 17.893 Å, with α = 64.9°, β = 86.9° and γ = 84.9°.

The force constants come from moving each of the 58 atoms of the primitive cell by ±0.02 Å along three axes, in a supercell of 1276 atoms whose shortest repeat is 36.3 Å. On a mesh of 12×6×4 wave vectors, which avoids Γ, the frequencies reach 18.20 THz and average 5.67 THz. The lowest is 0.06 THz, so none is imaginary.

## Ordering F2-799

The ordering (P1, 58 atoms) was taken from DFT and relaxed again in the learned potential, since phonons need a structure at rest in the forces that are used. Its volume went from 30.046 to 29.945 Å³ per atom, a change of −0.3%, and the furthest that an atom moved within the cell was 0.052 Å. The conventional cell is then a = 6.503, b = 16.490 and c = 17.911 Å, with α = 65.3°, β = 86.9° and γ = 84.7°.

The force constants come from moving each of the 58 atoms of the primitive cell by ±0.02 Å along three axes, in a supercell of 1276 atoms whose shortest repeat is 36.6 Å. On a mesh of 12×6×4 wave vectors, which avoids Γ, the frequencies reach 18.04 THz and average 5.67 THz. As interpolated, the lowest is imaginary, at 0.09i THz, and the 0.01% of the modes that are imaginary or under 0.1 THz are left out of every sum.

The softest interpolated modes were calculated again in supercells that hold their wave vectors, which are given in the conventional cell's reciprocal axes.

| q | Atoms in the supercell | Lowest mode as interpolated (THz) | Calculated directly (THz) |
| --- | --- | --- | --- |
| (−1/18, 2/9, −1/9) | 1044 | 0.12i | 0.27 |
| (0, 1/6, −1/6) | 348 | 0.11i | 0.22 |

## Ordering F2-251

The ordering (P1, 58 atoms) was taken from DFT and relaxed again in the learned potential, since phonons need a structure at rest in the forces that are used. Its volume went from 29.943 to 29.865 Å³ per atom, a change of −0.3%, and the furthest that an atom moved within the cell was 0.067 Å. The conventional cell is then a = 6.443, b = 16.607 and c = 17.961 Å, with α = 64.8°, β = 86.8° and γ = 84.9°.

The force constants come from moving each of the 58 atoms of the primitive cell by ±0.02 Å along three axes, in a supercell of 1276 atoms whose shortest repeat is 36.3 Å. On a mesh of 12×6×4 wave vectors, which avoids Γ, the frequencies reach 18.19 THz and average 5.67 THz. The lowest is 0.04 THz, so none is imaginary.

## Ordering F2-568

The ordering (P1, 58 atoms) was taken from DFT and relaxed again in the learned potential, since phonons need a structure at rest in the forces that are used. Its volume went from 30.066 to 29.990 Å³ per atom, a change of −0.3%, and the furthest that an atom moved within the cell was 0.055 Å. The conventional cell is then a = 6.464, b = 16.563 and c = 18.004 Å, with α = 65.0°, β = 86.7° and γ = 84.9°.

The force constants come from moving each of the 58 atoms of the primitive cell by ±0.02 Å along three axes, in a supercell of 1276 atoms whose shortest repeat is 36.6 Å. On a mesh of 12×6×4 wave vectors, which avoids Γ, the frequencies reach 18.15 THz and average 5.67 THz. As interpolated, the lowest is imaginary, at 0.10i THz, and the 0.02% of the modes that are imaginary or under 0.1 THz are left out of every sum.

The softest interpolated modes were calculated again in supercells that hold their wave vectors, which are given in the conventional cell's reciprocal axes.

| q | Atoms in the supercell | Lowest mode as interpolated (THz) | Calculated directly (THz) |
| --- | --- | --- | --- |
| (−1/18, 2/9, −1/9) | 1044 | 0.13i | 0.26 |
| (0, 1/6, −1/6) | 348 | 0.13i | 0.21 |

The harmonic modes give the following.

| T (K) | Heat capacity at a fixed cell (J/(K mol of atoms)) | Vibrational entropy (J/(K mol of atoms)) |
| --- | --- | --- |
| 50 | 10.79 | 8.85 |
| 100 | 15.92 | 18.17 |
| 150 | 18.63 | 25.18 |
| 200 | 20.43 | 30.80 |
| 250 | 21.63 | 35.50 |
| 300 | 22.44 | 39.52 |
| 350 | 23.00 | 43.02 |
| 400 | 23.40 | 46.12 |
| 450 | 23.69 | 48.89 |
| 500 | 23.91 | 51.40 |
| 600 | 24.21 | 55.79 |
| 700 | 24.39 | 59.54 |
| 800 | 24.52 | 62.80 |
| 900 | 24.60 | 65.70 |
| 1000 | 24.67 | 68.29 |

As a test, six supercells were drawn from the harmonic phonons' own distribution of displacements, with zero-point motion. This is the rms force that the harmonic constants miss in them, as a share of the whole, at the first of 100, 300 and 600 K where it passes 40%. The test's supercell is smaller than the phonons', and has harmonic constants of its own. A large share need not shift an element's mean frequency much.

| T (K) | All atoms of ordering F2-411 | Na | Al | Ti | Cl | Br |
| --- | --- | --- | --- | --- | --- | --- |
| 300 | 46% | 54% | 28% | 38% | 50% | 69% |

| T (K) | All atoms of ordering F2-799 | Na | Al | Ti | Cl | Br |
| --- | --- | --- | --- | --- | --- | --- |
| 300 | 46% | 52% | 32% | 39% | 52% | 51% |

| T (K) | All atoms of ordering F2-251 | Na | Al | Ti | Cl | Br |
| --- | --- | --- | --- | --- | --- | --- |
| 300 | 46% | 49% | 28% | 37% | 51% | 64% |

| T (K) | All atoms of ordering F2-568 | Na | Al | Ti | Cl | Br |
| --- | --- | --- | --- | --- | --- | --- |
| 300 | 47% | 55% | 30% | 37% | 52% | 63% |

Ordering F2-411's thermal expansion couldn't be calculated. To first order, warming to 300 K would strain it by 1.9% in the mean and 2.1% along one direction, and that theory is used only up to 1.7% and 3%. On the 12×6×4 mesh that gives the expansion, which can miss softer modes between its points, its lowest interpolated branch reaches 0.06 THz, and so soft a branch can make the strains from warming far too large. Ordering F2-799's thermal expansion couldn't be calculated. To first order, warming to 300 K would strain it by 1.9% in the mean and 2.2% along one direction, and that theory is used only up to 1.7% and 3%. On the 12×6×4 mesh that gives the expansion, which can miss softer modes between its points, its lowest interpolated branch reaches 0.09i THz, and so soft a branch can make the strains from warming far too large. Ordering F2-251's thermal expansion couldn't be calculated. To first order, warming to 300 K would strain it by 1.9% in the mean and 2.2% along one direction, and that theory is used only up to 1.7% and 3%. On the 12×6×4 mesh that gives the expansion, which can miss softer modes between its points, its lowest interpolated branch reaches 0.04 THz, and so soft a branch can make the strains from warming far too large. Ordering F2-568's thermal expansion couldn't be calculated. To first order, warming to 300 K would strain it by 1.9% in the mean and 2.2% along one direction, and that theory is used only up to 1.7% and 3%. On the 12×6×4 mesh that gives the expansion, which can miss softer modes between its points, its lowest interpolated branch reaches 0.10i THz, and so soft a branch can make the strains from warming far too large. With the force constants interpolated between the supercell's own wave vectors, ordering F2-799 has imaginary modes down to 0.12i THz, which are left out of any sum that meets them. At q = (−1/18, 2/9, −1/9) in the conventional cell's reciprocal axes, interpolation gives 0.12i THz, and a supercell that holds that wave vector gives 0.27 THz. So that mode is an artefact of the interpolation. With the force constants interpolated between the supercell's own wave vectors, ordering F2-568 has imaginary modes down to 0.13i THz, which are left out of any sum that meets them. At q = (−1/18, 2/9, −1/9) in the conventional cell's reciprocal axes, interpolation gives 0.13i THz, and a supercell that holds that wave vector gives 0.26 THz. So that mode is an artefact of the interpolation. In ordering F2-411 46% of the rms force at 300 K isn't harmonic, so its values at that temperature and above are rough. In ordering F2-799 46% of the rms force at 300 K isn't harmonic, so its values at that temperature and above are rough. In ordering F2-251 46% of the rms force at 300 K isn't harmonic, so its values at that temperature and above are rough. In ordering F2-568 47% of the rms force at 300 K isn't harmonic, so its values at that temperature and above are rough. No separate long-range electric term is added to the phonons, so the splitting of longitudinal from transverse optical modes is missing at Γ and rough near it. Values above room temperature assume that the phase survives.
